# An interface by DFT for Os: Os5Pd3

Its self-consistent runs, the preliminary ones and those for corrections included. Energies and band edges depend on the cutoff and k-points, and different programs and functionals share no zero
| Program | Functional | Cutoff (eV) | Cell | Å³/atom | k-points | Energy (eV) | Pressure (GPa) | Largest force (eV/Å) |
| --- | --- | --- | --- | --- | --- | --- | --- | --- |
| Our DFT code | r2scan | 500 | Os2 | 13.932 | 48 | −22795.27030 | 2.249 | 0.0000 |
| Our DFT code | r2scan | 500 | Os2 | 14.013 | 259 | −22795.26429 | 0.001 | 0.0000 |
| Our DFT code | r2scan | 500 | Os2 | 14.015 | 488 | −22795.26302 | 0.001 | 0.0000 |
| Our DFT code | r2scan | 500 | Ru2 | 13.447 | 48 | −11781.43015 | 0.927 | 0.0000 |
| Our DFT code | r2scan | 500 | Ru2 | 13.490 | 259 | −11781.41194 | 0.012 | 0.0000 |
| Our DFT code | r2scan | 500 | Ru2 | 13.492 | 549 | −11781.40928 | 0.002 | 0.0000 |
| Our DFT code | r2scan | 500 | Os6 | 27.242 | 24 | −68383.23224 | −2.876 | 0.0111 |
| Our DFT code | r2scan | 500 | Os6 | 27.242 | 44 | −68383.22584 | −2.844 | 0.0296 |
| Our DFT code | r2scan | 500 | Os2 | 14.015 | 396 | −22795.26710 | −0.035 | 0.0000 |
| Our DFT code | r2scan | 500 | Ru6 | 26.465 | 24 | −35342.00377 | −1.868 | 0.0108 |
| Our DFT code | r2scan | 500 | Ru6 | 26.465 | 44 | −35342.01062 | −1.898 | 0.0299 |
| Our DFT code | r2scan | 500 | Ru2 | 13.492 | 396 | −11781.41191 | 0.023 | 0.0000 |
| Our DFT code | r2scan | 500 | Ru6 | 27.134 | 24 | −35341.88081 | −4.459 | 0.0111 |
| Our DFT code | r2scan | 500 | Os6Ru6 | 20.437 | 16 | −103727.49859 | −3.371 | 0.0850 |
| Our DFT code | r2scan | 500 | Os6Ru6 | 20.437 | 33 | −103727.49735 | −3.386 | 0.0739 |
| Our DFT code | r2scan | 500 | Os6 | 40.874 | 33 | −68383.22868 | −1.911 | 0.0352 |
| Our DFT code | r2scan | 500 | Ru6 | 40.874 | 33 | −35341.88528 | −2.970 | 0.0317 |
